# Phonons of S2 in DFT: K2NaCa6Ta6Tl2CuO24

Calculated with VASP (r²SCAN+rVV10) and phonopy.

## The displacements

| Run | Atom | Displacement (Å) | Energy above the undisplaced cell (meV) | Restoring force over displacement (eV/Å²) | Electronic steps |
| --- | --- | --- | --- | --- | --- |
| 1 | O 1 | −0.0200 0.0000 −0.0000 | 3.49 | 15.220 | 36 |
| 2 | O 1 | 0.0039 −0.0145 0.0133 | 2.16 | 8.083 | 21 |
| 3 | O 1 | 0.0039 0.0145 0.0133 | 3.82 | 17.954 | 14 |
| 4 | O 3 | −0.0200 0.0000 −0.0000 | 2.61 | 11.003 | 14 |
| 5 | O 3 | 0.0039 −0.0145 0.0133 | 3.60 | 15.627 | 24 |
| 6 | O 3 | 0.0039 0.0145 0.0133 | 2.53 | 10.000 | 14 |
| 7 | O 5 | −0.0200 0.0000 −0.0000 | 2.71 | 10.742 | 14 |
| 8 | O 5 | 0.0039 −0.0145 0.0133 | 2.37 | 10.638 | 40 |
| 9 | O 5 | 0.0039 0.0145 0.0133 | 3.38 | 15.563 | 15 |
| 10 | O 7 | −0.0200 0.0000 −0.0000 | 3.41 | 14.050 | 14 |
| 11 | O 7 | 0.0039 −0.0145 0.0133 | 4.54 | 21.904 | 15 |
| 12 | O 7 | 0.0039 0.0145 0.0133 | 3.51 | 14.911 | 30 |
| 13 | O 11 | −0.0200 0.0000 −0.0000 | 2.30 | 11.243 | 19 |
| 14 | O 11 | 0.0039 −0.0145 0.0133 | 2.35 | 9.864 | 32 |
| 15 | O 11 | 0.0039 0.0145 0.0133 | 3.59 | 15.718 | 13 |
| 16 | O 13 | −0.0200 0.0000 −0.0000 | 2.16 | 10.746 | 14 |
| 17 | O 13 | 0.0039 −0.0145 0.0133 | 3.82 | 16.681 | 14 |
| 18 | O 13 | 0.0039 0.0145 0.0133 | 2.62 | 9.774 | 13 |
| 19 | O 15 | −0.0200 0.0000 −0.0000 | 3.65 | 18.814 | 13 |
| 20 | O 15 | 0.0039 −0.0145 0.0133 | 2.41 | 8.298 | 18 |
| 21 | O 15 | 0.0039 0.0145 0.0133 | 4.18 | 17.415 | 29 |
| 22 | O 17 | −0.0200 0.0000 −0.0000 | 4.00 | 18.666 | 13 |
| 23 | O 17 | 0.0039 −0.0145 0.0133 | 2.11 | 8.545 | 13 |
| 24 | O 17 | 0.0039 0.0145 0.0133 | 4.27 | 18.665 | 14 |
| 25 | O 23 | −0.0200 0.0000 −0.0000 | 3.99 | 17.393 | 14 |
| 26 | O 23 | 0.0039 −0.0145 0.0133 | 4.04 | 17.468 | 20 |
| 27 | O 23 | 0.0039 0.0145 0.0133 | 1.98 | 7.741 | 14 |
| 28 | O 27 | −0.0200 0.0000 −0.0000 | 2.45 | 10.797 | 14 |
| 29 | O 27 | 0.0039 −0.0145 0.0133 | 2.44 | 9.934 | 20 |
| 30 | O 27 | 0.0039 0.0145 0.0133 | 3.71 | 16.559 | 40 |
| 31 | O 29 | −0.0200 0.0000 −0.0000 | 2.69 | 12.100 | 14 |
| 32 | O 29 | 0.0039 −0.0145 0.0133 | 3.92 | 17.313 | 14 |
| 33 | O 29 | 0.0039 0.0145 0.0133 | 2.45 | 10.034 | 32 |
| 34 | O 33 | −0.0200 0.0000 −0.0000 | 3.56 | 17.851 | 14 |
| 35 | O 33 | 0.0039 −0.0145 0.0133 | 1.82 | 8.260 | 16 |
| 36 | O 33 | 0.0039 0.0145 0.0133 | 3.87 | 17.276 | 13 |
| 37 | Na 49 | 0.0039 −0.0145 0.0133 | 1.12 | 4.932 | 36 |
| 38 | Na 49 | −0.0200 0.0000 −0.0000 | 0.56 | 2.460 | 14 |
| 39 | K 51 | 0.0039 −0.0145 0.0133 | 1.00 | 2.249 | 14 |
| 40 | K 51 | −0.0200 0.0000 −0.0000 | 0.01 | 0.801 | 17 |
| 41 | K 53 | 0.0039 −0.0145 0.0133 | 0.74 | 2.484 | 40 |
| 42 | K 53 | −0.0200 0.0000 −0.0000 | 0.42 | 1.037 | 23 |
| 43 | Ca 55 | −0.0200 0.0000 −0.0000 | 2.96 | 12.389 | 41 |
| 44 | Ca 55 | 0.0039 −0.0145 0.0133 | 2.08 | 8.259 | 15 |
| 45 | Ca 55 | 0.0039 0.0145 0.0133 | 2.23 | 9.342 | 14 |
| 46 | Ca 59 | −0.0200 0.0000 −0.0000 | 2.98 | 12.903 | 25 |
| 47 | Ca 59 | 0.0039 −0.0145 0.0133 | 2.35 | 9.513 | 19 |
| 48 | Ca 59 | 0.0039 0.0145 0.0133 | 2.27 | 9.385 | 40 |
| 49 | Ca 63 | −0.0200 0.0000 −0.0000 | 2.83 | 11.870 | 14 |
| 50 | Ca 63 | 0.0039 −0.0145 0.0133 | 2.29 | 9.121 | 17 |
| 51 | Ca 63 | 0.0039 0.0145 0.0133 | 1.93 | 8.445 | 21 |
| 52 | Cu 67 | 0.0039 −0.0145 0.0133 | 4.48 | 19.769 | 19 |
| 53 | Cu 67 | −0.0200 0.0000 −0.0000 | 0.75 | 3.767 | 27 |
| 54 | Ta 69 | −0.0200 0.0000 −0.0000 | 8.07 | 36.997 | 43 |
| 55 | Ta 69 | 0.0039 −0.0145 0.0133 | 8.12 | 38.989 | 14 |
| 56 | Ta 69 | 0.0039 0.0145 0.0133 | 7.51 | 37.438 | 15 |
| 57 | Ta 71 | −0.0200 0.0000 −0.0000 | 6.94 | 32.510 | 24 |
| 58 | Ta 71 | 0.0039 −0.0145 0.0133 | 7.42 | 34.349 | 14 |
| 59 | Ta 71 | 0.0039 0.0145 0.0133 | 7.45 | 35.916 | 14 |
| 60 | Ta 73 | −0.0200 0.0000 −0.0000 | 8.55 | 36.674 | 13 |
| 61 | Ta 73 | 0.0039 −0.0145 0.0133 | 7.13 | 36.072 | 14 |
| 62 | Ta 73 | 0.0039 0.0145 0.0133 | 8.25 | 39.556 | 13 |
| 63 | Tl 81 | 0.0039 −0.0145 0.0133 | 0.96 | 3.868 | 16 |
| 64 | Tl 81 | −0.0200 0.0000 −0.0000 | 0.79 | 1.493 | 13 |
| 65 | Tl 83 | 0.0039 −0.0145 0.0133 | 1.08 | 2.556 | 13 |
| 66 | Tl 83 | −0.0200 0.0000 −0.0000 | 0.38 | 2.238 | 14 |
| 67 | O 1 | 0.0200 0.0000 0.0000 | 3.44 | 15.554 | 13 |
| 68 | O 1 | −0.0039 0.0145 −0.0133 | 1.87 | 8.016 | 15 |
| 69 | O 1 | −0.0039 −0.0145 −0.0133 | 3.96 | 16.887 | 59 |
| 70 | O 3 | 0.0200 0.0000 0.0000 | 2.58 | 10.901 | 13 |
| 71 | O 3 | −0.0039 0.0145 −0.0133 | 3.43 | 15.490 | 14 |
| 72 | O 3 | −0.0039 −0.0145 −0.0133 | 2.28 | 10.026 | 13 |
| 73 | O 5 | 0.0200 0.0000 0.0000 | 2.40 | 10.823 | 19 |
| 74 | O 5 | −0.0039 0.0145 −0.0133 | 2.69 | 10.649 | 40 |
| 75 | O 5 | −0.0039 −0.0145 −0.0133 | 3.69 | 15.782 | 13 |
| 76 | O 7 | 0.0200 0.0000 0.0000 | 2.93 | 13.608 | 29 |
| 77 | O 7 | −0.0039 0.0145 −0.0133 | 5.07 | 22.160 | 14 |
| 78 | O 7 | −0.0039 −0.0145 −0.0133 | 3.35 | 15.394 | 22 |
| 79 | O 11 | 0.0200 0.0000 0.0000 | 2.96 | 11.100 | 14 |
| 80 | O 11 | −0.0039 0.0145 −0.0133 | 2.41 | 9.900 | 15 |
| 81 | O 11 | −0.0039 −0.0145 −0.0133 | 3.46 | 15.588 | 33 |
| 82 | O 13 | 0.0200 0.0000 0.0000 | 2.98 | 10.888 | 13 |
| 83 | O 13 | −0.0039 0.0145 −0.0133 | 3.71 | 16.929 | 21 |
| 84 | O 13 | −0.0039 −0.0145 −0.0133 | 2.09 | 9.729 | 20 |
| 85 | O 15 | 0.0200 0.0000 0.0000 | 4.56 | 18.238 | 21 |
| 86 | O 15 | −0.0039 0.0145 −0.0133 | 1.70 | 8.301 | 14 |
| 87 | O 15 | −0.0039 −0.0145 −0.0133 | 3.82 | 18.613 | 13 |
| 88 | O 17 | 0.0200 0.0000 0.0000 | 4.39 | 19.302 | 13 |
| 89 | O 17 | −0.0039 0.0145 −0.0133 | 2.12 | 8.580 | 13 |
| 90 | O 17 | −0.0039 −0.0145 −0.0133 | 3.79 | 17.613 | 24 |
| 91 | O 23 | 0.0200 0.0000 0.0000 | 3.66 | 16.861 | 28 |
| 92 | O 23 | −0.0039 0.0145 −0.0133 | 3.96 | 18.525 | 13 |
| 93 | O 23 | −0.0039 −0.0145 −0.0133 | 1.93 | 7.784 | 39 |
| 94 | O 27 | 0.0200 0.0000 0.0000 | 2.62 | 10.691 | 19 |
| 95 | O 27 | −0.0039 0.0145 −0.0133 | 2.35 | 9.968 | 13 |
| 96 | O 27 | −0.0039 −0.0145 −0.0133 | 3.66 | 16.279 | 40 |
| 97 | O 29 | 0.0200 0.0000 0.0000 | 2.99 | 12.272 | 12 |
| 98 | O 29 | −0.0039 0.0145 −0.0133 | 3.81 | 17.284 | 38 |
| 99 | O 29 | −0.0039 −0.0145 −0.0133 | 2.36 | 9.993 | 15 |
| 100 | O 33 | 0.0200 0.0000 0.0000 | 4.51 | 18.460 | 14 |
| 101 | O 33 | −0.0039 0.0145 −0.0133 | 2.27 | 8.185 | 29 |
| 102 | O 33 | −0.0039 −0.0145 −0.0133 | 3.63 | 16.235 | 13 |
| 103 | Na 49 | −0.0039 0.0145 −0.0133 | 1.34 | 3.858 | 13 |
| 104 | Na 49 | 0.0200 0.0000 0.0000 | 0.63 | 3.770 | 14 |
| 105 | K 51 | −0.0039 0.0145 −0.0133 | 0.69 | 2.219 | 31 |
| 106 | K 51 | 0.0200 0.0000 0.0000 | 0.32 | 0.824 | 16 |
| 107 | K 53 | −0.0039 0.0145 −0.0133 | 1.05 | 2.413 | 40 |
| 108 | K 53 | 0.0200 0.0000 0.0000 | −0.01 | 1.056 | 14 |
| 109 | Ca 55 | 0.0200 0.0000 0.0000 | 2.79 | 12.356 | 16 |
| 110 | Ca 55 | −0.0039 0.0145 −0.0133 | 2.05 | 8.381 | 14 |
| 111 | Ca 55 | −0.0039 −0.0145 −0.0133 | 2.28 | 9.241 | 24 |
| 112 | Ca 59 | 0.0200 0.0000 0.0000 | 2.97 | 12.910 | 14 |
| 113 | Ca 59 | −0.0039 0.0145 −0.0133 | 2.27 | 9.589 | 14 |
| 114 | Ca 59 | −0.0039 −0.0145 −0.0133 | 2.27 | 9.273 | 41 |
| 115 | Ca 63 | 0.0200 0.0000 0.0000 | 2.71 | 11.896 | 26 |
| 116 | Ca 63 | −0.0039 0.0145 −0.0133 | 2.18 | 9.242 | 28 |
| 117 | Ca 63 | −0.0039 −0.0145 −0.0133 | 2.08 | 8.333 | 14 |
| 118 | Cu 67 | −0.0039 0.0145 −0.0133 | 4.23 | 19.855 | 13 |
| 119 | Cu 67 | 0.0200 0.0000 0.0000 | 0.76 | 3.714 | 35 |
| 120 | Ta 69 | 0.0200 0.0000 0.0000 | 7.51 | 36.902 | 38 |
| 121 | Ta 69 | −0.0039 0.0145 −0.0133 | 8.34 | 39.331 | 14 |
| 122 | Ta 69 | −0.0039 −0.0145 −0.0133 | 8.17 | 36.966 | 15 |
| 123 | Ta 71 | 0.0200 0.0000 0.0000 | 6.83 | 32.281 | 15 |
| 124 | Ta 71 | −0.0039 0.0145 −0.0133 | 7.17 | 34.589 | 27 |
| 125 | Ta 71 | −0.0039 −0.0145 −0.0133 | 7.78 | 36.197 | 15 |
| 126 | Ta 73 | 0.0200 0.0000 0.0000 | 6.91 | 36.639 | 13 |
| 127 | Ta 73 | −0.0039 0.0145 −0.0133 | 8.17 | 36.397 | 15 |
| 128 | Ta 73 | −0.0039 −0.0145 −0.0133 | 8.31 | 39.223 | 18 |
| 129 | Tl 81 | −0.0039 0.0145 −0.0133 | 1.43 | 4.122 | 21 |
| 130 | Tl 81 | 0.0200 0.0000 0.0000 | −0.20 | 1.514 | 14 |
| 131 | Tl 83 | −0.0039 0.0145 −0.0133 | 0.82 | 2.815 | 18 |
| 132 | Tl 83 | 0.0200 0.0000 0.0000 | 0.54 | 2.352 | 23 |

## The run that the report quotes

```
DAV:  37    -0.153914549337E+04    0.99238E-04   -0.20946E-04  1192   0.342E-02    0.332E-01
DAV:  38    -0.153914545163E+04    0.41735E-04   -0.28095E-05   848   0.204E-02    0.256E-01
DAV:  39    -0.153914536195E+04    0.89689E-04   -0.87476E-05   824   0.456E-02    0.151E-01
DAV:  40    -0.153914529894E+04    0.63002E-04   -0.19226E-04  1064   0.644E-02    0.770E-02
DAV:  41    -0.153914531036E+04   -0.11421E-04   -0.12777E-04  1048   0.218E-02    0.506E-02
DAV:  42    -0.153914531311E+04   -0.27446E-05   -0.12347E-05   800   0.122E-02    0.437E-02
DAV:  43    -0.153914531415E+04   -0.10421E-05   -0.10573E-05   872   0.104E-02
   1 F= -.15391453E+04 E0= -.15391453E+04  d E =-.763389E-12
```

```
  FREE ENERGIE OF THE ION-ELECTRON SYSTEM (eV)
  ---------------------------------------------------
  free  energy   TOTEN  =     -1539.14531415 eV

  energy  without entropy=    -1539.14531415  energy(sigma->0) =    -1539.14531415
 POSITION                                       TOTAL-FORCE (eV/Angst)
 -----------------------------------------------------------------------------------
     -5.17345      1.72548      9.98660        -0.003412      0.013017      0.007670
     -1.84628      1.72548      2.55912         0.006114      0.016197     -0.003956
     -3.17103      3.56720      8.66325        -0.011935     -0.010891      0.000019
      2.33371     -4.55255      8.67127         0.007392      0.000118     -0.017429
     -6.77592     -4.54766      4.74454        -0.029893      0.036783      0.064080
     -1.27118      3.57209      4.75255         0.008466      0.000249      0.007697
      0.78769      1.77746      3.45718         0.012170     -0.009749      0.000943
     -2.53948      1.77746     10.88465        -0.005535     -0.011745     -0.001747
     -5.17345     -1.72548      9.98660        -0.004617     -0.006263     -0.000420
     -1.84628     -1.72548      2.55912         0.010901     -0.011528     -0.003819
     -4.65919     -3.58815      3.71487        -0.102595     -0.004413      0.035891
      3.02312     -3.58815     11.15838        -0.014750     -0.001100     -0.000152
     -6.04143     -3.58110      7.23434        -0.112106     -0.009533      0.045204
     -0.53669      4.53865      7.24236        -0.019476     -0.007457     -0.009450
     -3.30594      6.36388      8.40420        -0.030387      0.001877     -0.017667
      2.19880     -1.75587      8.41222        -0.013368      0.006431     -0.020353
     -6.68070      1.75163      5.06247        -0.015700     -0.011977     -0.003496
      1.00161      1.75163     12.50597         0.001954     -0.001476     -0.001887
     -4.65919      3.58815      3.71487        -0.016774      0.001925      0.006854
      3.02312      3.58815     11.15838        -0.001239      0.004313      0.002539
     -6.04143      3.58110      7.23434        -0.020975      0.007574     -0.002440
     -0.53669     -4.53865      7.24236        -0.006546      0.005194     -0.007590
     -4.05862      1.71613      5.92318         0.002010      0.015403     -0.007523
      1.44612     -6.40363      5.93120         0.017734      0.005484     -0.004469
     -6.68070     -1.75163      5.06247        -0.263092      0.191772     -0.066414
      1.00161     -1.75163     12.50597        -0.009422      0.001672     -0.003618
      1.59843     -3.58507      6.19384         0.016331      0.007046     -0.011978
     -3.90631      4.53469      6.18582        -0.006279      0.004000      0.003324
     -5.29121      4.49130      9.70756        -0.013896      0.001153      0.017909
      0.21353     -3.62846      9.71558        -0.004024      0.002679     -0.004905
      0.78769     -1.77746      3.45718         0.025358      0.010003      0.006442
     -2.53948     -1.77746     10.88465         0.011663      0.013504      0.003658
     -5.92507     -6.36682      7.53743        -0.042785     -0.015514      0.010841
     -0.42033      1.75293      7.54545        -0.020706     -0.009760      0.013737
      1.59843      3.58507      6.19384        -0.004033     -0.002261     -0.001391
     -3.90631     -4.53469      6.18582        -0.040869     -0.038387      0.054420
     -5.29121     -4.49130      9.70756        -0.018518      0.009725      0.004182
      0.21353      3.62846      9.71558        -0.001359     -0.001086     -0.009291
     -3.30594     -6.36388      8.40420        -0.030212     -0.007974     -0.008616
      2.19880      1.75587      8.41222        -0.019882     -0.008579     -0.017015
     -5.92507      6.36682      7.53743        -0.021933      0.010827      0.014807
     -0.42033     -1.75293      7.54545        -0.005144      0.008067      0.018367
     -3.17103     -3.56720      8.66325        -0.005225      0.000120      0.011803
      2.33371      4.55255      8.67127         0.004539     -0.000151     -0.011466
     -6.77592      4.54766      4.74454         0.005901     -0.000997      0.012939
     -1.27118     -3.57209      4.75255         0.027378     -0.003530     -0.001622
     -4.05862     -1.71613      5.92318        -0.211349     -0.164171     -0.064708
      1.44612      6.40363      5.93120         0.008061     -0.004547     -0.006472
     -5.25857     -0.00000      4.79882         0.029895     -0.002250      0.016116
      2.42374      0.00000     12.24233         0.007102      0.000004      0.012822
     -0.92040      0.00000      0.66007        -0.009131     -0.000572     -0.007869
     -4.24757     -0.00000      8.08755        -0.003180     -0.006454     -0.017857
     -8.43102      0.00000      6.44813         0.002543      0.009765      0.014827
     -0.74871     -0.00000     13.89163         0.010599      0.003827      0.008346
     -1.50889     -5.25508      9.19943        -0.000546      0.002691     -0.004891
     -7.01363      2.86467      9.19142        -0.000794      0.001210     -0.005228
     -1.50889      5.25508      9.19943         0.001752     -0.003601      0.017503
     -7.01363     -2.86467      9.19142         0.001046     -0.000943      0.018722
     -8.43015      2.92815      4.22004        -0.000117      0.003943     -0.002407
     -0.74785      2.92815     11.66355        -0.023099      0.029056      0.020766
     -8.43015     -2.92815      4.22004        -0.075109     -0.007854     -0.037777
     -0.74785     -2.92815     11.66355        -0.001063     -0.001511     -0.002195
     -7.71606     -5.25331      6.69993        -0.019807     -0.028113      0.018990
     -2.21132      2.86644      6.70795         0.002707     -0.000692     -0.004701
     -7.71606      5.25331      6.69993         0.001426     -0.003340     -0.003644
     -2.21132     -2.86644      6.70795        -0.066794      0.001429     -0.032835
      0.87626     -0.00000      3.45233         0.000470      0.000785     -0.010171
     -2.45091      0.00000     10.87981        -0.000285     -0.000881     -0.010478
     -5.37459     -3.00615      5.48889         0.752732     -0.012461      0.041346
      0.15015      5.11360      5.49693         0.010110      0.007906      0.016411
     -3.91055      3.06598     10.40840         0.093873      0.014902     -0.072192
     -0.58338      3.06598      2.98092        -0.004652      0.000289      0.005868
     -4.59909      5.10079      7.92682         0.048423     -0.011636     -0.003657
      0.90565     -3.01897      7.93484         0.013977     -0.013960      0.017517
     -5.35459      3.00615      5.48892         0.023636     -0.009051      0.012281
      0.15015     -5.11360      5.49693        -0.017918     -0.009839      0.013442
     -3.91055     -3.06598     10.40840         0.011685     -0.011566     -0.012656
     -0.58338     -3.06598      2.98092        -0.022641     -0.007434      0.008672
     -4.59909     -5.10079      7.92682         0.130648      0.013809     -0.061106
      0.90565      3.01897      7.93484         0.034536      0.019372      0.012492
     -7.53063      0.00000      1.83557         0.025570      0.005211      0.003231
      0.15168     -0.00000      9.27908         0.022648      0.000722      0.009274
     -1.80175      0.00000      4.45706        -0.014181     -0.009173     -0.000134
     -5.12892     -0.00000     11.88453        -0.003996     -0.005632     -0.012256
 -----------------------------------------------------------------------------------
    total drift:                                0.016613     -0.000324      0.010910
```

## Frequencies at the wave vectors that the supercell holds, in THz

(0.500, 0.500, 0.500): 0.99 1.17 1.31 1.36 1.54 1.59 1.72 1.84 1.94 1.98 2.01 2.28 2.29 2.41 2.72 2.81 2.82 2.88 3.01 3.10 3.38 3.38 3.56 3.65 3.68 3.90 4.04 4.30 4.31 4.41 4.50 4.77 4.90 4.91 5.18 5.19 5.31 5.47 5.56 5.74 5.76 5.81 5.97 6.07 6.16 6.44 6.48 6.62 6.70 6.89 6.96 7.17 7.32 7.39 7.40 7.49 7.59 7.74 7.85 7.87 8.03 8.59 8.69 8.81 8.82 8.90 9.06 9.18 9.27 9.32 9.54 9.57 9.75 9.77 9.87 10.38 10.55 10.57 10.71 10.78 10.87 10.98 11.27 11.43 11.56 11.95 12.10 12.41 13.08 13.22 13.25 13.33 13.50 13.97 14.03 14.05 14.21 14.48 14.49 14.77 15.03 15.20 18.06 18.24 18.26 18.52 18.64 18.99 19.02 19.29 19.32 19.51 19.71 19.77 20.11 20.21 20.82 21.00 21.57 22.02 23.58 23.60 23.70 23.75 24.10 24.61

Further known sources of error: the phonons' missing dipole–dipole term.
